# Searches of neighbouring compositions: KLuBr4

DFT here is VASP in r²SCAN+rVV10. “The potential” is a learned interatomic potential.

K3LuBr6, as DFT relaxed it:
P21/c; a 13.592, b 8.041, c 12.964, α 90.0, β 110.9, γ 90.0
K 4e 0.681 0.946 0.231
K 4e 0.889 0.950 0.625
K 4e 0.682 0.414 0.394
Lu 2d 0.500 0.000 0.500
Lu 2a 0.000 0.500 0.500
Br 4e 0.500 0.132 0.303
Br 4e 0.669 0.198 0.613
Br 4e 0.843 0.671 0.348
Br 4e 0.357 0.236 0.502
Br 4e 0.106 0.799 0.577
Br 4e 0.101 0.025 0.853
K has 7 or 8 Br at 3.11–3.70 Å; Lu has 6 Br at 2.71–2.79 Å.

The relaxation of K3LuBr6 on the coarser k-mesh, printed by the script:
step   energy/eV  volume/Å³  force/(eV/Å)  pressure/GPa  cycles
   1  -642.84761   1318.974        0.0859         0.232       8
   2  -642.83174   1345.525        0.0825        -0.103      13
   3  -642.86124   1323.997        0.0039         0.001      14

VASP's OSZICAR for K3LuBr6, on the final 3×2×2 k-mesh:
       N       E                     dE             d eps       ncg     rms          rms(c)
DAV:   1    -0.642863751549E+03   -0.64286E+03   -0.71080E+00  4695   0.102E+01    0.290E+00
DAV:   2    -0.642872377489E+03   -0.86259E-02   -0.64795E-01  6810   0.496E+00    0.186E+00
DAV:   3    -0.642883012263E+03   -0.10635E-01   -0.76319E-02  6690   0.111E+00    0.527E-01
DAV:   4    -0.642886554831E+03   -0.35426E-02   -0.12860E-02  5835   0.591E-01    0.255E-01
DAV:   5    -0.642887895759E+03   -0.13409E-02   -0.26707E-03  6135   0.174E-01    0.135E-01
DAV:   6    -0.642888428956E+03   -0.53320E-03   -0.28526E-04  6150   0.842E-02    0.176E-02
DAV:   7    -0.642888509119E+03   -0.80163E-04   -0.59703E-05  4365   0.234E-02    0.808E-03
DAV:   8    -0.642888516233E+03   -0.71143E-05   -0.75167E-06  3000   0.149E-02
   1 F= -.64288852E+03 E0= -.64288852E+03  d E =-.796019E-12

KLu2Br7, as DFT relaxed it:
P-1; a 6.722, b 6.979, c 14.350, α 96.6, β 93.4, γ 98.8
K 2i 0.802 0.212 0.468
Lu 2i 0.734 0.606 0.270
Lu 2i 0.383 0.943 0.868
Br 2i 0.935 0.499 0.653
Br 2i 0.939 0.961 0.235
Br 2i 0.593 0.285 0.825
Br 2i 0.492 0.254 0.290
Br 2i 0.176 0.590 0.899
Br 2i 0.724 0.878 0.967
Br 2i 0.349 0.250 0.555
K has 5 Br at 3.13–3.40 Å; Lu has 6 Br at 2.67–2.79 Å.

The relaxation of KLu2Br7 on the coarser k-mesh, printed by the script:
step   energy/eV  volume/Å³  force/(eV/Å)  pressure/GPa  cycles
   1  -389.35194    670.885        0.1009         0.728      19
   2  -389.34362    684.375        0.0975         0.117      16
   3  -389.36292    674.722        0.0536        -0.065      14
   4  -389.36421    670.914        0.0471        -0.057      15
   5  -389.35944    660.684         0.023          0.14      16
   6  -389.35735    658.718        0.0029         0.221      15

VASP's OSZICAR for KLu2Br7, on the final 4×4×2 k-mesh:
       N       E                     dE             d eps       ncg     rms          rms(c)
DAV:   1    -0.389341498200E+03   -0.38934E+03   -0.37459E+00  6296   0.937E+00    0.164E+00
DAV:   2    -0.389352265453E+03   -0.10767E-01   -0.60199E-01  8200   0.616E+00    0.113E+00
DAV:   3    -0.389358002100E+03   -0.57366E-02   -0.12446E-01  8512   0.119E+00    0.736E-01
DAV:   4    -0.389355607547E+03    0.23946E-02   -0.27035E-02  9032   0.794E-01    0.176E-01
DAV:   5    -0.389357388134E+03   -0.17806E-02   -0.17251E-02  7664   0.426E-01    0.135E-01
DAV:   6    -0.389357373797E+03    0.14337E-04   -0.16596E-03  8104   0.206E-01    0.961E-02
DAV:   7    -0.389357586313E+03   -0.21252E-03   -0.85745E-04  8168   0.160E-01    0.165E-02
DAV:   8    -0.389357650264E+03   -0.63951E-04   -0.19658E-04  8048   0.637E-02    0.159E-02
DAV:   9    -0.389357657049E+03   -0.67849E-05   -0.10330E-04  7392   0.530E-02    0.765E-03
DAV:  10    -0.389357653335E+03    0.37141E-05   -0.53677E-05  6520   0.277E-02
   1 F= -.38935765E+03 E0= -.38935765E+03  d E =-.116129E-41

KBr, as DFT relaxed it:
Fm-3m; a 6.537, b 6.537, c 6.537, α 90.0, β 90.0, γ 90.0
K 4a 0.000 0.000 0.000
Br 4b 0.500 0.000 0.000
K has 6 Br at 3.27 Å.

The relaxation of KBr on the coarser k-mesh, printed by the script:
step  energy/eV  volume/Å³  force/(eV/Å)  pressure/GPa  cycles
   1  -25.18875     72.197             0        -0.514       8
   2  -25.19206     70.763             0        -0.199      10
   3  -25.19262     69.832             0         0.026       9

VASP's OSZICAR for KBr, on the final 6×6×6 k-mesh:
       N       E                     dE             d eps       ncg     rms          rms(c)
DAV:   1    -0.251946465816E+02   -0.25195E+02   -0.36414E-01  1024   0.287E+00    0.641E-01
DAV:   2    -0.251926082624E+02    0.20383E-02   -0.76314E-03  1584   0.383E-01    0.387E-01
DAV:   3    -0.251925947486E+02    0.13514E-04   -0.32552E-03  1536   0.209E-01    0.134E-01
DAV:   4    -0.251925973201E+02   -0.25715E-05   -0.12112E-04  1376   0.534E-02    0.911E-02
DAV:   5    -0.251926521050E+02   -0.54785E-04   -0.68126E-05  1120   0.370E-02    0.193E-02
DAV:   6    -0.251926525729E+02   -0.46792E-06   -0.29734E-06  1584   0.707E-03
   1 F= -.25192653E+02 E0= -.25192653E+02  d E =-.393434E-33

The lowest states of the two searches for K2Lu3Br11, in the potential:
group  atoms  Å³/atom  meV/atom
P1        16    34.07       0.0
P1        16    33.68       1.2
Pm        16    33.01       1.2
Pm        16    33.01       1.2
P-1       32    33.81       2.2
P1        16    33.66       3.5
P1        16    33.63       3.5
P1        16    32.55       3.8
P1        16    32.57       3.8
Cc        32    33.71       5.1
P1        16    32.99       5.5
P1        16    33.30       5.7

The lowest of them:
P1; a 6.937, b 7.694, c 10.284, α 91.6, β 96.3, γ 91.6
K 0.961 0.423 0.286
K 0.824 0.696 0.851
Lu 0.479 0.918 0.258
Lu 0.638 0.200 0.603
Lu 0.295 0.183 0.917
Br 0.303 0.709 0.403
Br 0.810 0.994 0.427
Br 0.656 0.678 0.129
Br 0.152 0.948 0.082
Br 0.623 0.170 0.087
Br 0.945 0.092 0.773
Br 0.440 0.420 0.754
Br 0.354 0.208 0.400
Br 0.442 0.950 0.739
Br 0.845 0.486 0.570
Br 0.137 0.455 0.018
K has 6 or 7 Br at 3.14–3.59 Å; Lu has 6 Br at 2.60–2.88 Å.

The lowest states of the two searches for K3Lu2Br9, in the potential:
group  atoms  Å³/atom  meV/atom
P21/c     56    33.79       0.0
C2/c      56    33.74       1.1
Cc        56    34.63       7.1
P1        56    34.65       7.6
P1        56    34.43       9.0
P1        56    34.85       9.1
P1        56    34.85       9.1
P1        56    34.86      10.2
P21       28    35.61      10.6
P1        14    35.59      10.8
P1        56    33.81      11.6
P1        28    34.56      11.7

The lowest of them:
P21/c; a 14.211, b 10.304, c 14.859, α 90.0, β 119.6, γ 90.0
K 4e 0.330 0.441 0.955
K 4e 0.404 0.486 0.653
K 4e 0.953 0.528 0.642
Lu 4e 0.242 0.779 0.753
Lu 4e 0.246 0.141 0.717
Br 4e 0.686 0.015 0.102
Br 4e 0.434 0.656 0.857
Br 4e 0.209 0.256 0.543
Br 4e 0.342 0.935 0.668
Br 4e 0.841 0.387 0.405
Br 4e 0.130 0.203 0.265
Br 4e 0.078 0.958 0.646
Br 4e 0.435 0.260 0.832
Br 4e 0.847 0.173 0.645
K has 7 or 8 Br at 3.22–3.57 Å; Lu has 6 Br at 2.63–2.86 Å.

The lowest states of the two searches for KLu2Br7, in the potential:
group  atoms  Å³/atom  meV/atom
P-1       20    33.54       0.0
P1        20    33.65       2.9
P1        40    30.59       6.8
P1        40    30.64       6.9
P-1       40    30.62       7.1
P21       40    30.92       7.2
P21/c     40    30.70       8.0
P-1       40    30.71       8.2
P1        40    31.08       8.3
P-1       20    31.04       9.1
P-1       20    30.95       9.8
P1        20    30.80      10.2

The lowest of them:
P-1; a 6.805, b 6.973, c 14.426, α 96.6, β 93.2, γ 98.4
K 2i 0.788 0.222 0.472
Lu 2i 0.735 0.607 0.268
Lu 2i 0.384 0.943 0.869
Br 2i 0.943 0.507 0.655
Br 2i 0.935 0.957 0.230
Br 2i 0.589 0.280 0.822
Br 2i 0.495 0.258 0.288
Br 2i 0.181 0.591 0.899
Br 2i 0.721 0.880 0.967
Br 2i 0.344 0.245 0.558
K has 5 Br at 3.14–3.35 Å; Lu has 6 Br at 2.66–2.78 Å.

The lowest states of the two searches for K2LuBr5, in the potential:
group  atoms  Å³/atom  meV/atom
Pnma      32    29.66       0.0
Pnma      32    29.85       3.0
P21/c     32    34.68      10.6
P21/c     32    32.67      11.5
P-1       32    34.57      13.1
P-1       32    33.44      13.1
P21       64    33.59      13.2
P-1       32    33.94      13.3
P-1       32    34.15      13.4
P-1       32    34.15      13.4
P-1       32    34.39      14.0
P-1       32    34.38      14.0

The lowest of them:
P21/m; a 8.269, b 8.845, c 12.979, α 90.0, β 90.0, γ 90.0
K 4f 0.572 0.008 0.329
K 4f 0.928 0.492 0.829
Lu 2e 0.423 0.250 0.995
Lu 2e 0.077 0.250 0.495
Br 2e 0.580 0.750 0.510
Br 2e 0.920 0.750 0.010
Br 4f 0.329 0.954 0.932
Br 4f 0.171 0.546 0.433
Br 2e 0.150 0.250 0.702
Br 2e 0.350 0.250 0.202
Br 2e 0.894 0.250 0.316
Br 2e 0.606 0.250 0.816
K has 9 Br at 3.24–3.77 Å; Lu has 7 Br at 2.76–2.88 Å.

The lowest states of the two searches for KLu3Br10, in the potential:
group  atoms  Å³/atom  meV/atom
P-1       28    33.29       0.0
P-1       28    33.31       0.0
P-1       28    33.08       1.3
P-1       28    33.08       1.3
P-1       28    33.08       1.3
P-1       56    33.08       1.3
P21/m     28    32.60       4.6
P-1       56    34.37       4.7
P-1       56    34.38       4.7
Cm        14    32.18       5.5
Cm        14    32.19       5.5
Cm        28    32.16       6.5

The lowest of them:
P-1; a 6.850, b 8.017, c 17.942, α 96.5, β 94.0, γ 106.7
K 2i 0.113 0.765 0.443
Lu 2i 0.438 0.662 0.713
Lu 2i 0.500 0.250 0.001
Lu 2i 0.437 0.162 0.717
Br 2i 0.710 0.471 0.687
Br 2i 0.820 0.642 0.249
Br 2i 0.361 0.751 0.139
Br 2i 0.776 0.579 0.040
Br 2i 0.281 0.581 0.571
Br 2i 0.709 0.973 0.685
Br 2i 0.818 0.143 0.249
Br 2i 0.364 0.252 0.141
Br 2i 0.776 0.078 0.040
Br 2i 0.296 0.098 0.571
K has 7 Br at 3.19–3.76 Å; Lu has 6 Br at 2.64–2.78 Å.

The lowest states of the two searches for K3LuBr6, in the potential:
group  atoms  Å³/atom  meV/atom
P21/c     40    32.97       0.0
P21/c     40    32.98       0.0
P-1       40    33.05       3.6
P-1       40    33.05       3.6
P1        40    32.92       3.8
P42/n     40    33.11       5.2
P42/n     40    33.10       5.2
P-1       40    33.13       6.3
P-1       40    33.14       6.3
P-1       40    33.03       6.4
P-1       40    33.02       6.4
P-1       60    33.69       6.5

The lowest of them:
P21/c; a 13.559, b 8.030, c 12.962, α 90.0, β 110.8, γ 90.0
K 4e 0.682 0.947 0.231
K 4e 0.889 0.950 0.625
K 4e 0.681 0.415 0.393
Lu 2d 0.500 0.000 0.500
Lu 2a 0.000 0.500 0.500
Br 4e 0.500 0.130 0.304
Br 4e 0.669 0.198 0.612
Br 4e 0.843 0.670 0.348
Br 4e 0.357 0.236 0.501
Br 4e 0.106 0.798 0.576
Br 4e 0.100 0.027 0.853
K has 7 or 8 Br at 3.11–3.71 Å; Lu has 6 Br at 2.70–2.78 Å.
